# Excerpts of the magnetic runs: SrVPo3 (part 1 of 3)

The nominal charges in SrVPo3 are Sr +2, V +4 and Po -2.

Starting structure, polymorph S26, from a relaxation in r²SCAN+rVV10 that didn't meet its tolerances
atoms  volume (Å³ an atom)
60     32.999

Our DFT code, linear response in r²SCAN+U, polymorph S26, in a first state, with U in = V 4.0 eV, cell repeated 1×1×1
Crystal: 60 atoms, lattice volume = 1979.948 Å³
V (atom 0 and its equivalents): n₀ = 3.6661, χ₀ = -0.2672 eV⁻¹, χ = -0.1296 eV⁻¹, U = 3.984 eV
V (atom 1 and its equivalents): n₀ = 3.7299, χ₀ = -0.3973 eV⁻¹, χ = -0.1539 eV⁻¹, U = 4.017 eV
V (atom 2 and its equivalents): n₀ = 3.6316, χ₀ = -0.2966 eV⁻¹, χ = -0.1354 eV⁻¹, U = 4.014 eV
V (atom 3 and its equivalents): n₀ = 3.6297, χ₀ = -0.3367 eV⁻¹, χ = -0.1406 eV⁻¹, U = 4.140 eV
V (atom 4 and its equivalents): n₀ = 3.6981, χ₀ = -0.2922 eV⁻¹, χ = -0.1330 eV⁻¹, U = 4.102 eV
V (atom 5 and its equivalents): n₀ = 3.7297, χ₀ = -0.3902 eV⁻¹, χ = -0.1474 eV⁻¹, U = 4.240 eV
V (atom 6 and its equivalents): n₀ = 3.6432, χ₀ = -0.3728 eV⁻¹, χ = -0.1510 eV⁻¹, U = 3.968 eV
V (atom 7 and its equivalents): n₀ = 3.6052, χ₀ = -0.3346 eV⁻¹, χ = -0.1425 eV⁻¹, U = 4.033 eV
(the other sites' lines are left out, though they count in each element's mean)

Our DFT code, linear response in r²SCAN+U, polymorph S26, in the lowest state of the search below, with U in = V 4.06 eV, cell repeated 1×1×1
Crystal: 60 atoms, lattice volume = 1979.948 Å³
V (atom 0 and its equivalents): n₀ = 3.6632, χ₀ = -0.2645 eV⁻¹, χ = -0.1291 eV⁻¹, U = 3.975 eV
V (atom 1 and its equivalents): n₀ = 3.7274, χ₀ = -0.3912 eV⁻¹, χ = -0.1532 eV⁻¹, U = 4.004 eV
V (atom 2 and its equivalents): n₀ = 3.6289, χ₀ = -0.2931 eV⁻¹, χ = -0.1348 eV⁻¹, U = 4.006 eV
V (atom 3 and its equivalents): n₀ = 3.6269, χ₀ = -0.3313 eV⁻¹, χ = -0.1398 eV⁻¹, U = 4.130 eV
V (atom 4 and its equivalents): n₀ = 3.6955, χ₀ = -0.2882 eV⁻¹, χ = -0.1325 eV⁻¹, U = 4.085 eV
V (atom 5 and its equivalents): n₀ = 3.7268, χ₀ = -0.3848 eV⁻¹, χ = -0.1469 eV⁻¹, U = 4.225 eV
V (atom 6 and its equivalents): n₀ = 3.6403, χ₀ = -0.3735 eV⁻¹, χ = -0.1509 eV⁻¹, U = 3.978 eV
V (atom 7 and its equivalents): n₀ = 3.6019, χ₀ = -0.3291 eV⁻¹, χ = -0.1417 eV⁻¹, U = 4.023 eV
(the other sites' lines are left out, though they count in each element's mean)



Occupation-matrix control in r²SCAN+U, polymorph S26, V with 1 electrons: 5 of 5 starts converged (the shell has 5 high-spin fillings), and the lowest 5 are listed
start            above lowest (eV an ion)  gap (eV)  moments (μB)
↑ xy, ↓ none     0.0000                    0.00      V |m| 2.53 to 2.75 Po |m| 0.01 to 0.23
↑ yz, ↓ none     0.0000                    0.00      V |m| 2.48 to 2.73 Po |m| 0.01 to 0.27
↑ xz, ↓ none     0.0091                    0.00      V |m| 2.54 to 2.74 Po |m| 0.01 to 0.23
↑ z2, ↓ none     0.0420                    0.00      V |m| 0.76 to 2.73 Po |m| 0.00 to 0.27
↑ x2-y2, ↓ none  0.0948                    0.00      V |m| 0.76 to 2.72 Po |m| 0.00 to 0.23

The routes to the ground state at that U, polymorph S26. Each is named for its start, which the run is free to leave. The fillings tried have the nominal charge's count of electrons, or one within an electron of it. Where none of them beat the state that the search began with, an element's lowest filling is that state's
route                          E (eV)         gap (eV)  moments (μB)
lowest of all                  -686256.47961  0.065     V |m| 2.45 to 2.71 Po |m| 0.00 to 0.19
each element's lowest filling  -686255.34049  0.0       V |m| 2.52 to 2.75 Po |m| 0.01 to 0.23
Our code's search              -686256.47961  0.065     V |m| 2.45 to 2.71 Po |m| 0.00 to 0.19
U-ramping                      not converged            none

Unlike fillings after relaxation of the cell and atoms in r²SCAN+U+D4, polymorph S26. The spin orders are calculated on filling 1
state      atoms  volume (Å³ an atom)  space group  E (eV)         gap (eV)  moments (μB)
filling 1  60     34.664               P1           -686285.97888  0.0       V |m| 2.72 to 2.80 Po |m| 0.00 to 0.34
filling 2  60     34.571               P1           -686285.94939  0.0       V |m| 2.73 to 2.80 Po |m| 0.00 to 0.34

The primitive cell to which the supercells and wavevectors below refer, and its spins, polymorph S26
a =   9.5775  -0.0047   0.0982  (Å; length 9.578)
b =   4.6271  13.5611   0.1719  (Å; length 14.330)
c =   0.1905   0.2095  16.0145  (Å; length 16.017)
element  fractional position   moment (μB)
V        0.5017 0.9640 0.3762  +2.73
V        0.4020 0.1915 0.4149  +2.77
V        0.2279 0.0143 0.5883  +2.80
V        0.0966 0.3433 0.5831  +2.80
V        0.9918 0.5124 0.3675  +2.72
V        0.8953 0.1935 0.4060  +2.76
V        0.5698 0.3207 0.5915  +2.79
V        0.3574 0.6855 0.5861  +2.74
V        0.2425 0.8256 0.4210  +2.78
V        0.6299 0.6749 0.3828  +2.75
V        0.9789 0.6726 0.5892  +2.76
V        0.7524 0.0373 0.5936  +2.77


The order that is called the lowest from here on, polymorph S26
uddddddududd in 100/010/001

Heisenberg fit, E = −Σ J s·s′ over pairs of unit spins within 13.25 Å, polymorph S26: 35 orders, rms energy 63.024 meV, rms miss of an order that is left out 33.249 meV
pair  distance (Å)  pairs a cell  J (meV)         error (meV)
V–V   3.16–3.26     2             -17.784         2.684
V–V   3.50–3.69     4             -7.082          2.018
V–V   3.83–3.92     3             0.929           1.947
V–V   4.05–4.18     6             3.613           1.160
V–V   4.25–4.44     6             2.602           1.404
V–V   4.46–4.62     7             4.409           1.274
V–V   4.73–4.85     3             1.477           1.716
V–V   4.96–5.16     6             2.407           1.176
V–V   5.25–5.44     2             not determined
V–V   5.63–5.82     4             not determined
V–V   5.90–5.91     2             not determined
V–V   6.10–6.28     10            not determined
V–V   6.34–6.54     7             not determined
V–V   6.54–6.72     4             not determined
V–V   6.77–6.92     2             not determined
V–V   7.00–7.20     5             not determined
V–V   7.22–7.37     7             not determined
V–V   7.54–7.71     6             not determined
V–V   7.74–7.91     10            not determined
V–V   8.02–8.17     9             not determined
V–V   8.36–8.55     8             not determined
V–V   8.59–8.72     3             not determined
V–V   8.83–8.98     6             not determined
V–V   9.04–9.21     5             not determined
V–V   9.29–9.44     10            not determined
V–V   9.54–9.74     20            not determined
V–V   9.77–9.95     8             not determined
V–V   9.97–10.15    8             not determined
V–V   10.19–10.37   7             not determined
V–V   10.40–10.59   11            not determined
V–V   10.61–10.80   7             not determined
V–V   10.82–10.96   4             not determined
V–V   11.03–11.21   7             not determined
V–V   11.33–11.41   4             not determined
V–V   11.58–11.77   9             not determined
V–V   11.81–11.97   10            not determined
V–V   12.06–12.23   9             not determined
V–V   12.27–12.43   9             not determined
V–V   12.49–12.68   10            not determined
V–V   12.70–12.90   16            not determined
V–V   12.92–13.10   9             not determined
V–V   13.13–13.19   4             not determined

Our DFT code, HSE06, polymorph S26, the lowest order, run in supercell 100/010/001
Crystal: 60 atoms, lattice volume = 2079.838 Å³
Magnetization: -15.0000 μB (562.5000 up, 577.5000 down)
Absolute magnetization: 41.2192 μB (∫|ρ↑−ρ↓|, with the PAW one-centre terms)
E sigma→0 (E₀):  -685803.511831 eV

Our DFT code, HSE06, polymorph S26, a rival (udduuudduduu in 100/010/001), run in supercell 100/010/001
Crystal: 60 atoms, lattice volume = 2079.838 Å³
Magnetization: 5.0000 μB (572.5000 up, 567.5000 down)
Absolute magnetization: 40.3705 μB (∫|ρ↑−ρ↓|, with the PAW one-centre terms)
E sigma→0 (E₀):  -685803.428600 eV


No Monte Carlo for polymorph S26, as the fit doesn't determine the couplings: it misses an order that is left out by over two fifths of the rms energy
range of the orders' energies, a spin, over k_B (K): 240

The lowest order after its own relaxation in r²SCAN+U+D4, polymorph S26
state         atoms  volume (Å³ an atom)  space group  E (eV)        gap (eV)  moments (μB)
lowest order  60     34.599               P1           -686286.3208  0.0       V |m| 2.73 to 2.87 Po |m| 0.00 to 0.31



Our DFT code, the lowest of the runs with spin–orbit coupling, polymorph S26. Fully relativistic potentials give this energy a zero of its own.
  R²SCAN+U gives a shell that isn't half full too little orbital moment, in an f shell by several times, so its orbital and total
  moments here are unreliable
Magnetization: |M| = 17.3916 μB,  M = (-4.2013, -9.5966, +13.8824) μB
E sigma→0 (E₀):  -683982.186849 eV
--- Hubbard shell moments (per corrected site; Tr N in electrons; μ in μ_B) ---
  shell 0 (V): Tr N=3.5063  μ_S=(+0.7287, +1.6641, -2.4121)  μ_L=(-0.0033, +0.0224, -0.0048)  μ=(+0.7254, +1.6865, -2.4169)
  shell 1 (V): Tr N=3.6149  μ_S=(-0.7442, -1.6877, +2.4480)  μ_L=(-0.0051, -0.0313, +0.0271)  μ=(-0.7493, -1.7191, +2.4751)
  shell 2 (V): Tr N=3.5119  μ_S=(-0.7438, -1.6895, +2.4451)  μ_L=(-0.0027, -0.0106, -0.0029)  μ=(-0.7464, -1.7001, +2.4422)
  shell 3 (V): Tr N=3.5098  μ_S=(-0.7511, -1.7048, +2.4691)  μ_L=(-0.0088, -0.0149, -0.0036)  μ=(-0.7599, -1.7198, +2.4655)
  shell 4 (V): Tr N=3.5815  μ_S=(-0.7393, -1.6865, +2.4448)  μ_L=(-0.0004, -0.0110, +0.0270)  μ=(-0.7397, -1.6974, +2.4718)
  (the other shells' lines are left out)

On the structure relaxed in HSE06+D4, polymorph S26 (60 atoms, P1, 32.217 Å³ an atom). The gaps are between the points of a coarse k-mesh, and so are upper limits
method and order          E (eV)         gap (eV)  net moment (μB)  moments (μB)
HSE06+D4, lowest order    -685826.35253  0.0       -15.0            V |m| 2.18 to 2.69 Po |m| 0.00 to 0.24
HSE06+D4, parallel spins  -685825.53397  0.0       33.0             V |m| 2.24 to 2.70 Po |m| 0.00 to 0.22

The lowest order's own cell after that relaxation, and its moments over 0.3 μB, polymorph S26
a =   9.4121  -0.0251   0.0934  (Å; length 9.413)
b =   4.5201  13.2521  -0.0031  (Å; length 14.002)
c =   0.1848   0.0033  15.4854  (Å; length 15.486)
element  fractional position   moment (μB)
V        0.4879 0.9802 0.4491  +2.42
V        0.3669 0.1870 0.4003  -2.18
V        0.2322 0.0061 0.5862  -2.64
V        0.1195 0.3438 0.5721  -2.66
V        0.9781 0.5156 0.3598  -2.18
V        0.8955 0.1906 0.4060  -2.65
V        0.5757 0.3044 0.5890  -2.64
V        0.3464 0.6824 0.5846  +2.63
V        0.2975 0.8269 0.4230  -2.60
V        0.6494 0.6805 0.4046  +2.67
V        0.0252 0.6627 0.5876  -2.57
V        0.7608 0.0209 0.5789  -2.69

Starting structure, polymorph S11, from a relaxation in r²SCAN+rVV10 that didn't meet its tolerances
atoms  volume (Å³ an atom)
60     32.828

Our DFT code, linear response in r²SCAN+U, polymorph S11, in a first state, with U in = V 4.0 eV, cell repeated 1×1×1
Crystal: 60 atoms, lattice volume = 1969.707 Å³
V (atom 0 and its equivalents): n₀ = 3.6823, χ₀ = -0.2861 eV⁻¹, χ = -0.1315 eV⁻¹, U = 4.118 eV
V (atom 1 and its equivalents): n₀ = 3.7204, χ₀ = -0.3301 eV⁻¹, χ = -0.1361 eV⁻¹, U = 4.326 eV
V (atom 2 and its equivalents): n₀ = 3.7093, χ₀ = -0.4353 eV⁻¹, χ = -0.1555 eV⁻¹, U = 4.158 eV
V (atom 3 and its equivalents): n₀ = 3.6785, χ₀ = -0.4275 eV⁻¹, χ = -0.1592 eV⁻¹, U = 3.962 eV
V (atom 4 and its equivalents): n₀ = 3.7186, χ₀ = -0.3952 eV⁻¹, χ = -0.1515 eV⁻¹, U = 4.088 eV
V (atom 5 and its equivalents): n₀ = 3.6648, χ₀ = -0.3779 eV⁻¹, χ = -0.1484 eV⁻¹, U = 4.106 eV
V (atom 6 and its equivalents): n₀ = 3.6475, χ₀ = -0.3669 eV⁻¹, χ = -0.1457 eV⁻¹, U = 4.139 eV
V (atom 7 and its equivalents): n₀ = 3.7172, χ₀ = -0.4427 eV⁻¹, χ = -0.1559 eV⁻¹, U = 4.184 eV
(the other sites' lines are left out, though they count in each element's mean)

Our DFT code, linear response in r²SCAN+U, polymorph S11, in the lowest state of the search below, with U in = V 4.12 eV, cell repeated 1×1×1
Crystal: 60 atoms, lattice volume = 1969.707 Å³
V (atom 0 and its equivalents): n₀ = 3.6751, χ₀ = -0.2724 eV⁻¹, χ = -0.1298 eV⁻¹, U = 4.040 eV
V (atom 1 and its equivalents): n₀ = 3.7118, χ₀ = -0.3062 eV⁻¹, χ = -0.1341 eV⁻¹, U = 4.198 eV
V (atom 2 and its equivalents): n₀ = 3.7022, χ₀ = -0.4294 eV⁻¹, χ = -0.1549 eV⁻¹, U = 4.150 eV
V (atom 3 and its equivalents): n₀ = 3.6549, χ₀ = -0.3927 eV⁻¹, χ = -0.1537 eV⁻¹, U = 3.985 eV
V (atom 4 and its equivalents): n₀ = 3.6115, χ₀ = -0.3772 eV⁻¹, χ = -0.1499 eV⁻¹, U = 4.049 eV
V (atom 5 and its equivalents): n₀ = 3.6497, χ₀ = -0.3525 eV⁻¹, χ = -0.1464 eV⁻¹, U = 4.009 eV
V (atom 6 and its equivalents): n₀ = 3.6387, χ₀ = -0.3440 eV⁻¹, χ = -0.1417 eV⁻¹, U = 4.150 eV
V (atom 7 and its equivalents): n₀ = 3.7076, χ₀ = -0.4341 eV⁻¹, χ = -0.1554 eV⁻¹, U = 4.159 eV
(the other sites' lines are left out, though they count in each element's mean)



Occupation-matrix control in r²SCAN+U, polymorph S11, V with 1 electrons: 5 of 5 starts converged (the shell has 5 high-spin fillings), and the lowest 5 are listed
start            above lowest (eV an ion)  gap (eV)  moments (μB)
↑ xy, ↓ none     0.0000                    0.08      V |m| 2.34 to 2.70 Po |m| 0.01 to 0.31
↑ yz, ↓ none     0.0006                    0.06      V |m| 2.34 to 2.69 Po |m| 0.01 to 0.32
↑ z2, ↓ none     0.0104                    0.09      V |m| 0.52 to 2.67 Po |m| 0.00 to 0.37
↑ x2-y2, ↓ none  0.1117                    0.13      V |m| 0.52 to 2.70 Po |m| 0.01 to 0.32
↑ xz, ↓ none     0.1162                    0.07      V |m| 0.46 to 2.69 Po |m| 0.00 to 0.32

The routes to the ground state at that U, polymorph S11. Each is named for its start, which the run is free to leave. The fillings tried have the nominal charge's count of electrons, or one within an electron of it. Where none of them beat the state that the search began with, an element's lowest filling is that state's
route                          E (eV)         gap (eV)  moments (μB)
lowest of all                  -686250.82241  0.079     V |m| 2.34 to 2.70 Po |m| 0.01 to 0.31
each element's lowest filling  -686250.82236  0.079     V |m| 2.35 to 2.70 Po |m| 0.01 to 0.31
Our code's search              -686250.77952  0.059     V |m| 2.35 to 2.69 Po |m| 0.01 to 0.34
U-ramping                      not converged            none

Unlike fillings after relaxation of the cell and atoms in r²SCAN+U+D4, polymorph S11. The spin orders are calculated on filling 1
state                      atoms  volume (Å³ an atom)  space group  E (eV)         gap (eV)  moments (μB)
filling 1                  60     34.432               P1           -686286.90533  0.0       V |m| 2.76 to 2.81 Po |m| 0.00 to 0.24
filling 2 (stopped short)  60     34.282               P1           -686281.36481  0.0       V |m| 0.88 to 2.78 Po |m| 0.00 to 0.29

The primitive cell to which the supercells and wavevectors below refer, and its spins, polymorph S11
a =   9.3443  -0.0376  -0.1015  (Å; length 9.345)
b =   4.4572  13.6931  -0.3817  (Å; length 14.405)
c =  -0.1053  -0.3368  16.1340  (Å; length 16.138)
element  fractional position   moment (μB)
V        0.8969 0.9358 0.4018  +2.76
V        0.1335 0.0637 0.4259  +2.78
V        0.7017 0.8503 0.6057  +2.77
V        0.4734 0.2194 0.5848  +2.81
V        0.1792 0.4043 0.4076  +2.78
V        0.6831 0.4095 0.4118  +2.78
V        0.9567 0.2418 0.5931  +2.77
V        0.8545 0.5590 0.6004  +2.79
V        0.5309 0.7059 0.4198  +2.81
V        0.0547 0.6913 0.4250  +2.79
V        0.3464 0.5494 0.5982  +2.79
V        0.1991 0.8750 0.6022  +2.81

Collinear spin orders in r²SCAN+U, polymorph S11: the lowest 14 of 37, each against parallel spins in its own supercell (rows of the matrix on the primitive cell)
supercell    spins         above parallel (meV a primitive cell)  gap (eV)
100/010/001  uduuuuuddddu  -129.429                               0.00
100/010/001  uduuuuuddduu  -105.954                               0.00
100/010/001  udduuuuuddud  -96.960                                0.00
100/010/001  ududdddduudu  -96.701                                0.00
100/010/001  udduuuuudduu  -83.770                                0.00
100/010/001  ududddduuuuu  -80.376                                0.00
100/010/001  uddduuuuddud  -78.014                                0.00
100/010/001  uduuuuuudduu  -74.218                                0.00
100/010/001  uuduuududdud  -57.923                                0.00
100/010/001  udduduuddddd  -40.223                                0.00
100/010/001  uduuduuudduu  -36.326                                0.00
100/010/001  uddduduududd  -14.783                                0.00
100/010/001  uuuduududddu  -7.243                                 0.00
100/010/001  udduddudduuu  -1.245                                 0.00

The order that is called the lowest from here on, polymorph S11
uduuuuuddddu in 100/010/001

Heisenberg fit, E = −Σ J s·s′ over pairs of unit spins within 13.5 Å, polymorph S11: 37 orders, rms energy 54.721 meV, rms miss of an order that is left out 20.832 meV
pair  distance (Å)  pairs a cell  J (meV)         error (meV)
V–V   3.29–3.41     2             -13.651         2.599
V–V   3.67–3.67     1             -3.187          3.742
V–V   3.94–4.06     5             -5.739          1.060
V–V   4.14–4.34     10            1.622           0.793
V–V   4.34–4.53     9             2.098           0.952
V–V   4.56–4.76     7             4.001           0.983
V–V   4.77–4.83     4             2.331           1.772
V–V   5.02–5.11     4             1.150           1.417
V–V   5.35–5.51     5             1.274           1.121
V–V   5.63–5.63     1             not determined
V–V   5.85–6.03     3             not determined
V–V   6.06–6.25     5             not determined
V–V   6.26–6.42     6             not determined
V–V   6.49–6.56     4             not determined
V–V   6.75–6.87     4             not determined
V–V   6.99–7.08     2             not determined
V–V   7.24–7.40     7             not determined
V–V   7.45–7.63     8             not determined
V–V   7.65–7.85     5             not determined
V–V   7.86–8.04     9             not determined
V–V   8.08–8.21     6             not determined
V–V   8.32–8.48     7             not determined
V–V   8.64–8.84     8             not determined
V–V   8.84–9.02     3             not determined
V–V   9.06–9.25     6             not determined
V–V   9.28–9.39     17            not determined
V–V   9.52–9.72     8             not determined
V–V   9.74–9.94     8             not determined
V–V   9.98–10.18    10            not determined
V–V   10.20–10.39   10            not determined
V–V   10.41–10.57   5             not determined
V–V   10.61–10.81   11            not determined
V–V   10.84–11.01   6             not determined
V–V   11.06–11.20   5             not determined
V–V   11.30–11.45   10            not determined
V–V   11.62–11.81   3             not determined
V–V   11.84–12.04   8             not determined
V–V   12.04–12.24   16            not determined
V–V   12.26–12.44   15            not determined
V–V   12.46–12.62   7             not determined
V–V   12.73–12.92   7             not determined
V–V   12.93–13.10   7             not determined
V–V   13.19–13.38   13            not determined
V–V   13.39–13.50   8             not determined

Our DFT code, HSE06, polymorph S11, the lowest order, run in supercell 100/010/001
Crystal: 60 atoms, lattice volume = 2065.893 Å³
Magnetization: 5.9670 μB (572.9835 up, 567.0165 down)
Absolute magnetization: 40.5942 μB (∫|ρ↑−ρ↓|, with the PAW one-centre terms)
E sigma→0 (E₀):  -685804.370967 eV

Our DFT code, HSE06, polymorph S11, a rival (uduuuuuddduu in 100/010/001), run in supercell 100/010/001
Crystal: 60 atoms, lattice volume = 2065.893 Å³
Magnetization: 11.4931 μB (575.7466 up, 564.2534 down)
Absolute magnetization: 40.3402 μB (∫|ρ↑−ρ↓|, with the PAW one-centre terms)
E sigma→0 (E₀):  -685804.313702 eV


Classical Monte Carlo on the fitted couplings, without anisotropy, polymorph S11. Those that aren't determined keep the damped fit's own values. The order parameter m is the root of the spins' share in their strongest wavevector, and the other columns are the largest cell's. χ is from the net moment's mean square with nothing subtracted, so in a cell with a net moment it grows with the cell
T (K)  m, 192 spins  m, 1152 spins  m, 4320 spins  C (k_B a spin)  χ (μB/T a spin)  net moment / saturation  wavevector
2      0.620         0.595          0.383          1.08            10.9             0.054                    0 0 0.5
3.62   0.646         0.476          0.491          1.14            5.17             0.049                    0 0 0.5
4.81   0.653         0.411          0.349          1.04            5.49             0.058                    0 0 0.333
5.95   0.594         0.460          0.396          0.91            1.54             0.033                    0 0 0.333
7.89   0.634         0.434          0.359          0.96            1.52             0.039                    0 0 0.333
10     0.616         0.456          0.307          1.08            1.12             0.035                    0 0 0.333
12.9   0.602         0.438          0.317          1.13            1.47             0.049                    0 0 0.167
17.2   0.584         0.376          0.292          1.29            0.856            0.043                    0 0 0.167
21.2   0.533         0.378          0.255          1.11            0.61             0.038                    0 0 0.333
28.2   0.491         0.308          0.201          1.21            0.37             0.035                    0 0 0.333
37.4   0.428         0.238          0.139          1.05            0.118            0.022                    0 0 0.167
49.6   0.390         0.201          0.112          0.72            0.0518           0.017                    0 0 0.333

Peaks in that Monte Carlo, polymorph S11
spins  peak of m's variance (K)  maximum of smoothed C (K)  its height (k_B a spin)
192    17.69                     32.5                       1.41
1152   15.24                     28.2                       1.25
4320   5.94                      17.2                       1.23
peak of m's variance for 8 sets of couplings drawn from the fit's errors, each cooled through half as many temperatures, 192 spins (K): 14.0, 26.95, 16.15, 30.33, 8.31, 5.39, 4.36, 12.82
their standard deviation (K): 9.52
m at the lowest temperature (2 K), from the smallest cell to the largest: 0.620, 0.595, 0.383
the largest cell's strongest wavevector at the 12 temperatures below the peak: 0 0 0.5 at 6; 0 0 0.333 at 5; 0 0 0.167 at 1
its highest m there: 0.491, too low to establish an order with one wavevector
m stays large well above the peak of its variance, so that peak may lie below the temperature at which the order is lost

The lowest order after its own relaxation in r²SCAN+U+D4, polymorph S11
state         atoms  volume (Å³ an atom)  space group  E (eV)         gap (eV)  moments (μB)
lowest order  60     34.501               P1           -686287.25639  0.0       V |m| 2.77 to 2.85


Our DFT code, the lowest of the runs with spin–orbit coupling, polymorph S11. Fully relativistic potentials give this energy a zero of its own.
  R²SCAN+U gives a shell that isn't half full too little orbital moment, in an f shell by several times, so its orbital and total
  moments here are unreliable
Magnetization: |M| = 6.0384 μB,  M = (+4.9728, -3.3789, +0.5623) μB
E sigma→0 (E₀):  -683982.640696 eV
--- Hubbard shell moments (per corrected site; Tr N in electrons; μ in μ_B) ---
  shell 0 (V): Tr N=3.5448  μ_S=(+2.4990, -1.7155, +0.2978)  μ_L=(+0.0068, -0.0293, -0.0137)  μ=(+2.5059, -1.7448, +0.2841)
  shell 1 (V): Tr N=3.5397  μ_S=(-2.5219, +1.7266, -0.3009)  μ_L=(-0.0246, +0.0071, +0.0074)  μ=(-2.5465, +1.7336, -0.2935)
  shell 2 (V): Tr N=3.5005  μ_S=(+2.5387, -1.7418, +0.3040)  μ_L=(+0.0180, -0.0124, -0.0065)  μ=(+2.5566, -1.7542, +0.2975)
  shell 3 (V): Tr N=3.4881  μ_S=(+2.5211, -1.7308, +0.3023)  μ_L=(+0.0218, -0.0135, -0.0117)  μ=(+2.5429, -1.7444, +0.2907)
  shell 4 (V): Tr N=3.5662  μ_S=(+2.5410, -1.7417, +0.3027)  μ_L=(+0.0404, -0.0385, +0.0088)  μ=(+2.5814, -1.7802, +0.3115)
  (the other shells' lines are left out)



On the structure relaxed in HSE06+D4, polymorph S11 (60 atoms, P1, 32.185 Å³ an atom). The gaps are between the points of a coarse k-mesh, and so are upper limits
method and order          E (eV)         gap (eV)  net moment (μB)  moments (μB)
HSE06+D4, lowest order    -685826.9108   0.0       6.0              V |m| 2.59 to 2.72
HSE06+D4, parallel spins  -685826.29739  0.0       35.0             V |m| 2.62 to 2.69

The lowest order's own cell after that relaxation, and its moments over 0.3 μB, polymorph S11
a =   9.2425  -0.0622  -0.1021  (Å; length 9.243)
b =   4.3693  13.2521  -0.4680  (Å; length 13.962)
c =  -0.1092  -0.4362  15.7465  (Å; length 15.753)
element  fractional position   moment (μB)
V        0.9037 0.9238 0.4054  +2.59
V        0.1244 0.0585 0.4395  -2.64
V        0.7362 0.8601 0.5962  +2.67
V        0.4399 0.2257 0.5860  +2.67
V        0.1710 0.4179 0.4097  +2.67
V        0.6751 0.4243 0.4180  +2.69
V        0.9306 0.2270 0.5964  +2.63
V        0.8570 0.5709 0.5949  -2.71
V        0.5314 0.7056 0.4167  -2.72
V        0.0509 0.6979 0.4254  -2.64
V        0.3723 0.5694 0.5935  -2.70
V        0.2154 0.8727 0.5997  +2.69

Starting structure, polymorph S27, from a relaxation in r²SCAN+rVV10 that didn't meet its tolerances
atoms  volume (Å³ an atom)
20     34.342

Our DFT code, linear response in r²SCAN+U, polymorph S27, in a first state, with U in = V 4.0 eV, cell repeated 1×1×1
Crystal: 20 atoms, lattice volume = 686.847 Å³
V (atom 0 and its equivalents): n₀ = 3.7574, χ₀ = -0.3207 eV⁻¹, χ = -0.1394 eV⁻¹, U = 4.049 eV
V (atom 1 and its equivalents): n₀ = 3.8401, χ₀ = -0.3479 eV⁻¹, χ = -0.1449 eV⁻¹, U = 4.068 eV
V (atom 2 and its equivalents): n₀ = 3.8174, χ₀ = -0.3347 eV⁻¹, χ = -0.1441 eV⁻¹, U = 3.993 eV
V (atom 3 and its equivalents): n₀ = 3.6946, χ₀ = -0.3712 eV⁻¹, χ = -0.1434 eV⁻¹, U = 4.286 eV

Our DFT code, linear response in r²SCAN+U, polymorph S27, in the lowest state of the search below, with U in = V 4.1 eV, cell repeated 1×1×1
Crystal: 20 atoms, lattice volume = 686.847 Å³
V (atom 0 and its equivalents): n₀ = 3.7104, χ₀ = -0.4019 eV⁻¹, χ = -0.1479 eV⁻¹, U = 4.277 eV
V (atom 1 and its equivalents): n₀ = 3.8474, χ₀ = -0.3585 eV⁻¹, χ = -0.1430 eV⁻¹, U = 4.253 eV
V (atom 2 and its equivalents): n₀ = 3.8214, χ₀ = -0.3177 eV⁻¹, χ = -0.1401 eV⁻¹, U = 4.037 eV
V (atom 3 and its equivalents): n₀ = 3.8089, χ₀ = -0.2907 eV⁻¹, χ = -0.1353 eV⁻¹, U = 3.959 eV



Occupation-matrix control in r²SCAN+U, polymorph S27, V with 1 electrons: 5 of 5 starts converged (the shell has 5 high-spin fillings), and the lowest 5 are listed. Heights are counted from the state that the search began with, which lies below them all
start            above lowest (eV an ion)  gap (eV)  moments (μB)
↑ xz, ↓ none     0.0010                    0.00      V |m| 2.51 to 2.61
↑ x2-y2, ↓ none  0.0010                    0.00      V |m| 2.51 to 2.61
↑ xy, ↓ none     0.0107                    0.00      V |m| 2.49 to 2.68 Po |m| 0.01 to 0.19
↑ z2, ↓ none     0.0107                    0.00      V |m| 2.49 to 2.68 Po |m| 0.01 to 0.19
↑ yz, ↓ none     0.0428                    0.00      V |m| 2.46 to 2.81 Po |m| 0.02 to 0.11

The routes to the ground state at that U, polymorph S27. Each is named for its start, which the run is free to leave. The fillings tried have the nominal charge's count of electrons, or one within an electron of it. Where none of them beat the state that the search began with, an element's lowest filling is that state's
route                          E (eV)         gap (eV)  moments (μB)
lowest of all                  -228750.30176  0.0       V +2.47,+2.49,-2.22,+2.88 Po |m| 0.02 to 0.21
each element's lowest filling  -228749.84829  0.0       V +2.63,+2.56,+2.59,+2.89 Po |m| 0.00 to 0.10
Our code's search              -228750.30176  0.0       V +2.47,+2.49,-2.22,+2.88 Po |m| 0.02 to 0.21
U-ramping                      not converged            none

Unlike fillings after relaxation of the cell and atoms in r²SCAN+U+D4, polymorph S27. The spin orders are calculated on filling 2
state                      atoms  volume (Å³ an atom)  space group  E (eV)         gap (eV)  moments (μB)
filling 1 (stopped short)  20     34.342               P1           -228757.61827  0.0       V +2.44,+2.52,+2.55,+2.89 Po |m| 0.01 to 0.22
filling 2 (stopped short)  20     36.778               P1           -228760.28937  0.313     V +2.80,+2.83,+2.83,+2.77

The primitive cell to which the supercells and wavevectors below refer, and its spins, polymorph S27
a =   6.9173  -0.0012   0.0171  (Å; length 6.917)
b =  -0.2741   7.0190  -0.0379  (Å; length 7.024)
c =  -0.1037  -3.5660  15.1684  (Å; length 15.582)
element  fractional position   moment (μB)
V        0.7624 0.6488 0.2826  +2.80
V        0.9107 0.5872 0.4927  +2.83
V        0.6043 0.9317 0.4937  +2.83
V        0.7539 0.8455 0.6939  +2.77


The order that is called the lowest from here on, polymorph S27
uudu in 100/010/001





No Monte Carlo for polymorph S27, as the fit doesn't determine the couplings: it misses an order that is left out by over two fifths of the rms energy
range of the orders' energies, a spin, over k_B (K): 412

The lowest order after its own relaxation in r²SCAN+U+D4, polymorph S27
state                         atoms  volume (Å³ an atom)  space group  E (eV)        gap (eV)  moments (μB)
lowest order (stopped short)  20     36.901               P1           -228760.6977  0.545     V +2.79,+2.82,-2.82,+2.78


Our DFT code, the lowest of the runs with spin–orbit coupling, polymorph S27. Fully relativistic potentials give this energy a zero of its own.
  R²SCAN+U gives a shell that isn't half full too little orbital moment, in an f shell by several times, so its orbital and total
  moments here are unreliable
Magnetization: |M| = 6.0228 μB,  M = (+4.9589, +3.4177, +0.0499) μB
E sigma→0 (E₀):  -227992.169267 eV
--- Hubbard shell moments (per corrected site; Tr N in electrons; μ in μ_B) ---
  shell 0 (V): Tr N=3.5575  μ_S=(+2.5143, +1.7473, +0.0298)  μ_L=(+0.0909, +0.0082, +0.0013)  μ=(+2.6051, +1.7555, +0.0312)
  shell 1 (V): Tr N=3.5304  μ_S=(+2.5430, +1.7652, +0.0263)  μ_L=(+0.0036, -0.0034, +0.0078)  μ=(+2.5466, +1.7618, +0.0341)
  shell 2 (V): Tr N=3.5190  μ_S=(-2.5313, -1.7596, -0.0318)  μ_L=(-0.0434, -0.0246, +0.0006)  μ=(-2.5747, -1.7842, -0.0313)
  shell 3 (V): Tr N=3.5907  μ_S=(+2.5190, +1.7507, +0.0306)  μ_L=(+0.0307, +0.0759, +0.0009)  μ=(+2.5497, +1.8266, +0.0315)

Our DFT code, high-frequency dielectric response in HSE06, polymorph S27
The run gave no tensor, so it sets no share of exact exchange, and the final method is HSE06+D4.
